# A swap for F2-2: Zn3Ga8Co

Its self-consistent runs, the preliminary ones and those for corrections included. Energies and band edges depend on the cutoff and k-points, and different programs and functionals share no zero
| Program | Functional | Cutoff (eV) | Cell | Å³/atom | k-points | Energy (eV) | Pressure (GPa) | Largest force (eV/Å) |
| --- | --- | --- | --- | --- | --- | --- | --- | --- |
| Our DFT code | r2scan+rvv10 | 500 | Co2Zn6Ga16 | 16.311 | 18 | −90835.37858 | −0.127 | 0.0658 |
| Our DFT code | r2scan+rvv10 | 500 | Co2Zn6Ga16 | 16.287 | 56 | −90835.39128 | −0.002 | 0.0023 |
| Our DFT code | r2scan+rvv10 | 500 | Co2Zn6Ga16 | 16.287 | 127 | −90835.39711 | 0.003 | 0.0376 |
| Our DFT code | r2scan+rvv10 | 500 | Co6Zn18Ga48 | 16.287 | 10 | −272506.21835 | −0.058 | 0.0069 |
| Our DFT code | r2scan+rvv10 (spin) | 500 | Co6Zn18Ga48 | 16.287 | 10 | −272506.21835 | −0.058 | 0.0070 |
| Our DFT code | r2scan+rvv10 | 500 | Co6Zn18Ga48 | 16.287 | 10 | −272506.21985 | −0.051 | 0.0109 |
| Our DFT code | r2scan+rvv10 (spin) | 500 | Co6Zn18Ga48 | 16.287 | 10 | −272506.21985 | −0.051 | 0.0108 |
| Our DFT code | r2scan+rvv10 | 500 | Co6Zn18Ga48 | 16.287 | 10 | −272506.20393 | 0.012 | 0.0122 |
| Our DFT code | r2scan+rvv10 (spin) | 500 | Co6Zn18Ga48 | 16.287 | 10 | −272506.20393 | 0.012 | 0.0122 |
| Our DFT code | r2scan+rvv10 | 500 | Co2Zn6Ga16 | 16.287 | 211 | −90835.40098 | 0.017 | 0.0322 |
| Our DFT code | r2scan+rvv10 | 500 | Co2Zn6Ga16 | 16.287 | 62 | −90835.38251 |  |  |
| Our DFT code | r2scan+rvv10 | 500 | Co2Zn6Ga16 | 16.287 | 28 | −90835.41874 | −0.008 | 0.0345 |
| Our DFT code | r2scan+rvv10 | 500 | Co6Zn18Ga48 | 16.287 | 71 | −272506.15958 | −0.032 | 0.0471 |
| Our DFT code | r2scan+rvv10 | 500 | Co6Zn18Ga48 | 16.287 | 71 | −272506.14806 | −0.034 | 0.0393 |
| Our DFT code | r2scan+rvv10 | 500 | Co6Zn18Ga48 | 16.287 | 71 | −272506.15118 | 0.035 | 0.0444 |
| Our DFT code | r2scan+rvv10 | 500 | Co6Zn18Ga48 | 16.287 | 10 | −272506.26235 | −0.017 | 0.0162 |
| Our DFT code | r2scan+rvv10 | 500 | Co6Zn18Ga48 | 16.287 | 71 | −272506.20122 | 0.008 | 0.0423 |
